# A search for the whole electrode reaction for S370: Hg3Bi5Cl28

Its self-consistent runs, the preliminary ones and those for corrections included. Energies and band edges depend on the cutoff and k-points, and different programs and functionals share no zero
| Program | Functional | Cutoff (eV) | Cell | Å³/atom | k-points | Energy (eV) | Pressure (GPa) | Largest force (eV/Å) |
| --- | --- | --- | --- | --- | --- | --- | --- | --- |
| VASP | r2scan+rvv10 (spin) | 500 | Cl4 | 29.159 | 15 | −23.65406 |  | 0.0891 |
| VASP | r2scan+rvv10 | 600 | Cl4 | 25.712 | 12 | −23.71812 | 0.001 | 0.0038 |
| VASP | r2scan+rvv10 | 600 | Cl4 | 25.576 | 12 | −23.72197 | 0.000 | 0.0074 |
| VASP | r2scan+rvv10 | 600 | Cl4 | 25.576 | 42 | −23.72262 | 0.094 | 0.0053 |
| VASP | r2scan+rvv10 (spin) | 500 | Bi2Cl6 | 27.472 | 11 | −159.80792 |  | 0.0379 |
| VASP | r2scan+rvv10 | 600 | Bi2Cl6 | 25.738 | 8 | −159.85771 | 0.055 | 0.0153 |
| VASP | r2scan+rvv10 | 600 | Bi2Cl6 | 25.738 | 28 | −159.86136 | 0.116 | 0.0211 |
| VASP | r2scan+rvv10 (spin) | 500 | Hg4Cl8 | 28.817 | 8 | −250.47770 |  | 0.0342 |
| VASP | r2scan+rvv10 | 600 | Hg4Cl8 | 26.480 | 6 | −250.61967 | 0.037 | 0.0074 |
| VASP | r2scan+rvv10 | 600 | Hg4Cl8 | 26.524 | 6 | −250.61997 | 0.015 | 0.0015 |
| VASP | r2scan+rvv10 | 600 | Hg4Cl8 | 26.524 | 22 | −250.64598 | 0.061 | 0.0121 |
| VASP | r2scan+rvv10 (spin) | 500 | Li3Bi1 | 18.722 | 8 | −72.46453 |  | 0.0000 |
| VASP | r2scan+rvv10 | 600 | Li3Bi1 | 18.635 | 8 | −72.48126 | −0.002 | 0.0000 |
| VASP | r2scan+rvv10 | 600 | Li3Bi1 | 18.635 | 20 | −72.55106 | −0.133 | 0.0000 |
| VASP | r2scan+rvv10 (spin) | 500 | Li1Cl1 | 16.998 | 10 | −14.03082 |  | 0.0000 |
| VASP | r2scan+rvv10 | 600 | Li1Cl1 | 16.451 | 10 | −14.03993 | −0.006 | 0.0000 |
| VASP | r2scan+rvv10 | 600 | Li1Cl1 | 16.451 | 35 | −14.04104 | 0.012 | 0.0000 |
| VASP | r2scan+rvv10 (spin) | 500 | Li3Hg1 | 17.050 | 12 | −61.99606 |  | 0.0000 |
| VASP | r2scan+rvv10 | 600 | Li3Hg1 | 17.019 | 18 | −61.98620 | 0.031 | 0.0000 |
| VASP | r2scan+rvv10 | 600 | Li3Hg1 | 17.032 | 18 | −61.98630 | 0.006 | 0.0000 |
| VASP | r2scan+rvv10 | 600 | Li3Hg1 | 17.032 | 163 | −61.97760 | −0.168 | 0.0000 |
